# Excerpts of the magnetic runs: FrMnCl3 (part 1 of 4)

The nominal charges in FrMnCl3 are Fr +1, Mn +2 and Cl -1.

Starting structure, polymorph S1 (state S2), from a relaxation in r²SCAN+rVV10 that didn't meet its tolerances
atoms  volume (Å³ an atom)
60     32.820

Our DFT code, linear response in r²SCAN+U, polymorph S1, in a first state, with U in = Mn 4.0 eV, cell repeated 1×1×1
Crystal: 60 atoms, lattice volume = 1969.188 Å³
Mn (atom 36 and its equivalents): n₀ = 5.2192, χ₀ = -0.0565 eV⁻¹, χ = -0.0483 eV⁻¹, U = 3.018 eV
Mn (atom 37 and its equivalents): n₀ = 5.2211, χ₀ = -0.0563 eV⁻¹, χ = -0.0481 eV⁻¹, U = 3.019 eV
Mn (atom 38 and its equivalents): n₀ = 5.2154, χ₀ = -0.0552 eV⁻¹, χ = -0.0474 eV⁻¹, U = 2.988 eV
Mn (atom 39 and its equivalents): n₀ = 5.2306, χ₀ = -0.0588 eV⁻¹, χ = -0.0497 eV⁻¹, U = 3.119 eV
Mn (atom 40 and its equivalents): n₀ = 5.2194, χ₀ = -0.0568 eV⁻¹, χ = -0.0484 eV⁻¹, U = 3.023 eV
Mn (atom 41 and its equivalents): n₀ = 5.2255, χ₀ = -0.0570 eV⁻¹, χ = -0.0485 eV⁻¹, U = 3.081 eV
Mn (atom 42 and its equivalents): n₀ = 5.2145, χ₀ = -0.0557 eV⁻¹, χ = -0.0478 eV⁻¹, U = 2.967 eV
Mn (atom 43 and its equivalents): n₀ = 5.2286, χ₀ = -0.0579 eV⁻¹, χ = -0.0491 eV⁻¹, U = 3.097 eV
(the other sites' lines are left out, though they count in each element's mean)

Our DFT code, linear response in r²SCAN+U, polymorph S1, in the lowest state of the search below, with U in = Mn 3.03 eV, cell repeated 1×1×1
Crystal: 60 atoms, lattice volume = 1969.188 Å³
Mn (atom 36 and its equivalents): n₀ = 5.2399, χ₀ = -0.0645 eV⁻¹, χ = -0.0536 eV⁻¹, U = 3.131 eV
Mn (atom 37 and its equivalents): n₀ = 5.2418, χ₀ = -0.0642 eV⁻¹, χ = -0.0534 eV⁻¹, U = 3.129 eV
Mn (atom 38 and its equivalents): n₀ = 5.2359, χ₀ = -0.0630 eV⁻¹, χ = -0.0527 eV⁻¹, U = 3.100 eV
Mn (atom 39 and its equivalents): n₀ = 5.2518, χ₀ = -0.0669 eV⁻¹, χ = -0.0551 eV⁻¹, U = 3.224 eV
Mn (atom 40 and its equivalents): n₀ = 5.2402, χ₀ = -0.0648 eV⁻¹, χ = -0.0538 eV⁻¹, U = 3.133 eV
Mn (atom 41 and its equivalents): n₀ = 5.2462, χ₀ = -0.0649 eV⁻¹, χ = -0.0538 eV⁻¹, U = 3.187 eV
Mn (atom 42 and its equivalents): n₀ = 5.2351, χ₀ = -0.0637 eV⁻¹, χ = -0.0532 eV⁻¹, U = 3.083 eV
Mn (atom 43 and its equivalents): n₀ = 5.2495, χ₀ = -0.0658 eV⁻¹, χ = -0.0544 eV⁻¹, U = 3.204 eV
(the other sites' lines are left out, though they count in each element's mean)

U by element, polymorph S1. The U used comes from the state before the last search, as the mean over that element's sites, and the last column is how far it moves when recalculated in that search's lowest state
element  U used (eV)  from             change (eV)
Mn       3.03         linear response  0.11

Occupation-matrix control in r²SCAN+U, polymorph S1, Mn with 5 electrons: 5 of 5 starts converged (the shell has 1 high-spin filling), and the lowest 5 are listed
start                        above lowest (eV an ion)  gap (eV)  moments (μB)
↑ z2 xz yz x2-y2 xy, ↓ none  0.0000                    3.51      Mn |m| 4.31 to 4.34
↑ xz yz x2-y2 xy, ↓ xy       0.3138                    2.60      Mn |m| 2.71 to 4.34
↑ z2 xz yz xy, ↓ xy          1.9499                    2.29      Mn |m| 2.58 to 2.74
↑ xz yz xy, ↓ xz xy          2.4245                    3.00      Mn |m| 0.81 to 0.93
↑ xz yz xy, ↓ yz xy          2.4259                    3.08      Mn |m| 0.82 to 0.92

Our DFT code, U-ramping in r²SCAN+U, polymorph S1 (some columns)
ramp step   1: up U = 0.0000 eV  F+E_penalty+E_count = -262655.35246799 eV  (n_scf = 22, accepted)
ramp step   2: up U = 0.2500 eV  F+E_penalty+E_count = -262654.83414760 eV  (n_scf = 11, accepted)
ramp step   3: up U = 0.5000 eV  F+E_penalty+E_count = -262654.32706695 eV  (n_scf = 11, accepted)
ramp step   4: up U = 1.0000 eV  F+E_penalty+E_count = -262653.34566190 eV  (n_scf = 12, accepted)
ramp step   5: up U = 1.5000 eV  F+E_penalty+E_count = -262652.40636800 eV  (n_scf = 12, accepted)
ramp step   6: up U = 2.2500 eV  F+E_penalty+E_count = -262651.07241053 eV  (n_scf = 12, accepted)
ramp step   7: up U = 3.0000 eV  F+E_penalty+E_count = -262649.82318514 eV  (n_scf = 12, accepted)
ramp step   8: up U = 3.0300 eV  F+E_penalty+E_count = -262649.77489754 eV  (n_scf = 8, accepted)

The routes to the ground state at that U, polymorph S1. Each is named for its start, which the run is free to leave. The fillings tried have the nominal charge's count of electrons, or one within an electron of it. Where none of them beat the state that the search began with, an element's lowest filling is that state's
route                          E (eV)         gap (eV)  moments (μB)
lowest of all                  -262650.24876  3.875     Mn |m| 4.29 to 4.33
each element's lowest filling  -262649.77489  3.511     Mn |m| 4.31 to 4.34
Our code's search              -262650.24876  3.875     Mn |m| 4.29 to 4.33
U-ramping                      -262649.7749   3.512     Mn |m| 4.31 to 4.34

The state that goes on, after relaxation of the cell and atoms in r²SCAN+U+D4, polymorph S1
state      atoms  volume (Å³ an atom)  space group  E (eV)         gap (eV)  moments (μB)
filling 1  60     33.319               P1           -262654.93035  3.951     Mn |m| 4.35 to 4.40

The primitive cell to which the supercells and wavevectors below refer, and its spins, polymorph S1
a =   7.4208  -0.1027  -0.1020  (Å; length 7.422)
b =   0.2747  17.2060  -0.3995  (Å; length 17.213)
c =   0.3757   7.3627  15.4790  (Å; length 17.145)
element  fractional position   moment (μB)
Mn       0.0023 0.8845 0.4402  +4.37
Mn       0.0006 0.7295 0.3843  +4.37
Mn       0.0020 0.9170 0.2287  +4.39
Mn       0.4984 0.3673 0.4226  +4.36
Mn       0.4999 0.2607 0.3136  +4.35
Mn       0.0002 0.9685 0.7093  +4.40
Mn       0.5022 0.3844 0.9401  +4.37
Mn       0.5005 0.2294 0.8843  +4.37
Mn       0.5019 0.4169 0.7286  +4.39
Mn       0.9982 0.8672 0.9226  +4.36
Mn       0.9998 0.7607 0.8136  +4.35
Mn       0.5002 0.4686 0.2094  +4.40

Collinear spin orders in r²SCAN+U, polymorph S1: the lowest 14 of 32, each against parallel spins in its own supercell (rows of the matrix on the primitive cell)
supercell    spins                     above parallel (meV a primitive cell)  gap (eV)
100/010/001  uduudddudduu              -318.142                               4.14
100/010/001  udududududud              -316.610                               4.12
100/010/001  udududdududu              -300.613                               4.16
100/010/001  uddduuduuudd              -285.164                               4.16
100/010/001  udddudduuudu              -274.351                               4.17
100/010/001  uddudduddudd              -273.915                               4.12
100/010/001  uudduduuddud              -270.657                               4.15
100/010/001  uududddduduu              -270.097                               4.16
100/010/001  uudduudduudd              -269.880                               4.16
100/010/001  uddududuudud              -267.565                               4.19
100/010/001  ududddduduuu              -262.863                               4.12
100/010/001  uduuuududddd              -260.951                               4.12
100/010/001  uududduududd              -258.681                               4.16
200/010/001  udududduududdududuudduuu  -237.360                               4.08

The order that is called the lowest from here on, polymorph S1
uduudddudduu in 100/010/001

Heisenberg fit, E = −Σ J s·s′ over pairs of unit spins within 7.75 Å, polymorph S1: 32 orders, rms energy 222.016 meV, rms miss of an order that is left out 1.228 meV
pair   distance (Å)  pairs a cell  J (meV)  error (meV)
Mn–Mn  3.11–3.11     2             -25.081  0.080
Mn–Mn  3.18–3.18     2             -20.349  0.077
Mn–Mn  3.24–3.28     4             -16.058  0.048
Mn–Mn  3.35–3.35     2             -11.856  0.079
Mn–Mn  3.44–3.44     2             -9.075   0.085
Mn–Mn  5.37–5.37     2             -0.971   0.080
Mn–Mn  5.65–5.65     2             -0.772   0.081
Mn–Mn  5.86–5.86     2             -0.076   0.079
Mn–Mn  6.99–7.04     6             -0.105   0.039
Mn–Mn  7.07–7.07     2             0.040    0.088
Mn–Mn  7.17–7.19     4             -0.112   0.041
Mn–Mn  7.28–7.28     2             -0.127   0.078
Mn–Mn  7.33–7.36     4             -0.182   0.044
Mn–Mn  7.42–7.42     12            -0.022   0.030
Mn–Mn  7.56–7.60     10            0.038    0.025
Mn–Mn  7.61–7.61     4             0.102    0.043

Our DFT code, HSE06, polymorph S1, the lowest order, run in supercell 100/010/001
Crystal: 60 atoms, lattice volume = 1999.144 Å³
Magnetization: 0.0000 μB (330.0000 up, 330.0000 down)
Absolute magnetization: 59.1801 μB (∫|ρ↑−ρ↓|, with the PAW one-centre terms)
E sigma→0 (E₀):  -262366.124430 eV

Our DFT code, HSE06, polymorph S1, a rival (udududududud in 100/010/001), run in supercell 100/010/001
Crystal: 60 atoms, lattice volume = 1999.144 Å³
Magnetization: 0.0000 μB (330.0000 up, 330.0000 down)
Absolute magnetization: 59.2093 μB (∫|ρ↑−ρ↓|, with the PAW one-centre terms)
E sigma→0 (E₀):  -262366.122064 eV

That rival above the lowest order, polymorph S1. It is the closest among the orders that fit one supercell with the lowest, kept their moments before the hybrid and differ from it in the fitted pairs' alignments. The hybrid's difference is rounded to a hundredth of a meV
functional  meV a primitive cell
r²SCAN+U    1.532
HSE06       2.370



The lowest order after its own relaxation in r²SCAN+U+D4, polymorph S1
state         atoms  volume (Å³ an atom)  space group  E (eV)         gap (eV)  moments (μB)
lowest order  60     33.22                P1           -262655.27655  4.084     Mn |m| 4.33 to 4.39


Our DFT code, the lowest of the runs with spin–orbit coupling, polymorph S1. Fully relativistic potentials give this energy a zero of its own.
Magnetization: |M| = 0.0000 μB,  M = (-0.0000, -0.0000, -0.0000) μB
E sigma→0 (E₀):  -261603.386295 eV
--- Hubbard shell moments (per corrected site; Tr N in electrons; μ in μ_B) ---
  shell 0 (Mn): Tr N=5.2370  μ_S=(+4.7166, -0.0793, -0.0528)  μ_L=(+0.0029, -0.0001, -0.0000)  μ=(+4.7195, -0.0793, -0.0529)
  shell 1 (Mn): Tr N=5.2364  μ_S=(-4.7144, +0.0792, +0.0528)  μ_L=(-0.0028, +0.0000, +0.0000)  μ=(-4.7172, +0.0793, +0.0529)
  shell 2 (Mn): Tr N=5.2184  μ_S=(+4.7391, -0.0796, -0.0531)  μ_L=(+0.0025, -0.0000, -0.0000)  μ=(+4.7416, -0.0797, -0.0531)
  shell 3 (Mn): Tr N=5.2464  μ_S=(+4.7033, -0.0790, -0.0527)  μ_L=(+0.0029, -0.0000, -0.0000)  μ=(+4.7062, -0.0791, -0.0527)
  shell 4 (Mn): Tr N=5.2407  μ_S=(-4.7038, +0.0790, +0.0527)  μ_L=(-0.0027, +0.0000, +0.0000)  μ=(-4.7065, +0.0791, +0.0527)
  (the other shells' lines are left out)



Our DFT code, high-frequency dielectric tensor by linear response in HSE06, polymorph S1, and the hybrid's share of exact exchange
  2.582    0.001    0.001
  0.001    2.689   -0.021
  0.001   -0.021    2.644
3 / trace = 3 / 7.915 = 0.379
Our DFT code warned that the k-mesh looks too coarse for this response.

On the structure relaxed in r2SCAN+EpsX+D4, polymorph S1 (60 atoms, P1, 32.553 Å³ an atom). The gaps are between the points of a coarse k-mesh, and so are upper limits
method and order                E (eV)         gap (eV)  net moment (μB)  moments (μB)
r2SCAN+EpsX+D4, lowest order    -262591.85985  6.865     0.0              Mn |m| 4.37 to 4.43
r2SCAN+EpsX+D4, parallel spins  -262591.50067  6.706     60.0             Mn |m| 4.39 to 4.44
HSE06+D4, lowest order          -262378.69011  4.456     0.0              Mn |m| 4.28 to 4.35

The lowest order's own cell after that relaxation, and its moments over 0.3 μB, polymorph S1
a =   7.3709  -0.1046  -0.1045  (Å; length 7.372)
b =   0.2667  17.0564  -0.3971  (Å; length 17.063)
c =   0.3636   7.2981  15.3587  (Å; length 17.008)
element  fractional position   moment (μB)
Mn       0.0019 0.8838 0.4401  +4.40
Mn       0.0004 0.7311 0.3839  -4.40
Mn       0.0015 0.9164 0.2289  +4.42
Mn       0.4990 0.3663 0.4226  +4.39
Mn       0.5001 0.2620 0.3140  -4.37
Mn       0.0004 0.9678 0.7094  -4.43
Mn       0.5018 0.3837 0.9401  -4.40
Mn       0.5004 0.2310 0.8839  +4.40
Mn       0.5014 0.4163 0.7288  -4.42
Mn       0.9989 0.8663 0.9225  -4.39
Mn       1.0000 0.7620 0.8139  +4.37
Mn       0.5004 0.4678 0.2095  +4.43

Starting structure, polymorph S34, from a relaxation in r²SCAN+rVV10 that didn't meet its tolerances
atoms  volume (Å³ an atom)
20     27.675

Our DFT code, linear response in r²SCAN+U, polymorph S34, in a first state, with U in = Mn 4.0 eV, cell repeated 1×1×1
Crystal: 20 atoms, lattice volume = 553.490 Å³
Mn (atom 12 and its equivalents): n₀ = 5.2001, χ₀ = -0.0473 eV⁻¹, χ = -0.0419 eV⁻¹, U = 2.742 eV
Mn (atom 13 and its equivalents): n₀ = 5.2005, χ₀ = -0.0474 eV⁻¹, χ = -0.0419 eV⁻¹, U = 2.746 eV
Mn (atom 14 and its equivalents): n₀ = 5.1996, χ₀ = -0.0472 eV⁻¹, χ = -0.0418 eV⁻¹, U = 2.735 eV
Mn (atom 15 and its equivalents): n₀ = 5.1997, χ₀ = -0.0472 eV⁻¹, χ = -0.0418 eV⁻¹, U = 2.737 eV

Our DFT code, linear response in r²SCAN+U, polymorph S34, in the lowest state of the search below, with U in = Mn 2.74 eV, cell repeated 1×1×1
Crystal: 20 atoms, lattice volume = 553.490 Å³
Mn (atom 12 and its equivalents): n₀ = 5.2239, χ₀ = -0.0556 eV⁻¹, χ = -0.0479 eV⁻¹, U = 2.900 eV
Mn (atom 13 and its equivalents): n₀ = 5.2243, χ₀ = -0.0557 eV⁻¹, χ = -0.0479 eV⁻¹, U = 2.904 eV
Mn (atom 14 and its equivalents): n₀ = 5.2234, χ₀ = -0.0555 eV⁻¹, χ = -0.0478 eV⁻¹, U = 2.894 eV
Mn (atom 15 and its equivalents): n₀ = 5.2235, χ₀ = -0.0555 eV⁻¹, χ = -0.0478 eV⁻¹, U = 2.895 eV

U by element, polymorph S34. The U used comes from the state before the last search, as the mean over that element's sites, and the last column is how far it moves when recalculated in that search's lowest state
element  U used (eV)  from             change (eV)
Mn       2.74         linear response  0.16

Occupation-matrix control in r²SCAN+U, polymorph S34, Mn with 5 electrons: 5 of 5 starts converged (the shell has 1 high-spin filling), and the lowest 5 are listed
start                        above lowest (eV an ion)  gap (eV)  moments (μB)
↑ z2 xz yz x2-y2 xy, ↓ none  0.0000                    4.08      Mn |m| 4.51 to 4.52
↑ xz yz xy, ↓ xz yz          2.4020                    3.76      Mn |m| 0.92 to 0.93
↑ xz yz x2-y2 xy, ↓ xz       2.5026                    0.70      Mn |m| 2.81 to 2.81
↑ xz yz x2-y2 xy, ↓ yz       2.5031                    0.69      Mn |m| 2.81 to 2.81
↑ xz yz xy, ↓ xz xy          3.7177                    2.09      Mn |m| 0.94 to 0.94

Our DFT code, U-ramping in r²SCAN+U, polymorph S34 (some columns)
ramp step   1: up U = 0.0000 eV  F+E_penalty+E_count = -87554.00872143 eV  (n_scf = 20, accepted)
ramp step   2: up U = 0.2500 eV  F+E_penalty+E_count = -87553.86021823 eV  (n_scf = 11, accepted)
ramp step   3: up U = 0.5000 eV  F+E_penalty+E_count = -87553.71476738 eV  (n_scf = 11, accepted)
ramp step   4: up U = 1.0000 eV  F+E_penalty+E_count = -87553.43277138 eV  (n_scf = 12, accepted)
ramp step   5: up U = 1.5000 eV  F+E_penalty+E_count = -87553.16224112 eV  (n_scf = 12, accepted)
ramp step   6: up U = 2.2500 eV  F+E_penalty+E_count = -87552.77690509 eV  (n_scf = 12, accepted)
ramp step   7: up U = 2.7400 eV  F+E_penalty+E_count = -87552.53776498 eV  (n_scf = 11, accepted)

The routes to the ground state at that U, polymorph S34. Each is named for its start, which the run is free to leave. The fillings tried have the nominal charge's count of electrons, or one within an electron of it. Where none of them beat the state that the search began with, an element's lowest filling is that state's
route                          E (eV)        gap (eV)  moments (μB)
lowest of all                  -87552.6267   5.055     Mn +4.49,-4.49,-4.49,+4.50
each element's lowest filling  -87552.53776  4.081     Mn +4.51,+4.51,+4.52,+4.52
Our code's search              -87552.6267   5.055     Mn +4.49,-4.49,-4.49,+4.50
U-ramping                      -87552.53776  4.081     Mn +4.51,+4.51,+4.52,+4.52

The state that goes on, after relaxation of the cell and atoms in r²SCAN+U+D4, polymorph S34
state      atoms  volume (Å³ an atom)  space group  E (eV)        gap (eV)  moments (μB)
filling 1  20     28.519               P6_3/mmc     -87554.45221  4.02      Mn +4.54,+4.54,+4.54,+4.54

The primitive cell to which the supercells and wavevectors below refer, and its spins, polymorph S34
a =  -3.6827  -6.3818   0.0052  (Å; length 7.368)
b =  -3.6829   6.3805  -0.0007  (Å; length 7.367)
c =  -0.0084   0.0010 -12.1357  (Å; length 12.136)
element  fractional position   moment (μB)
Mn       0.8542 0.1885 0.6660  +4.54
Mn       0.8542 0.1879 0.9328  +4.54
Mn       0.1871 0.8541 0.4328  +4.54
Mn       0.1876 0.8539 0.1661  +4.54

Collinear spin orders in r²SCAN+U, polymorph S34: the lowest 10 of 10, each against parallel spins in its own supercell (rows of the matrix on the primitive cell)
supercell    spins     above parallel (meV a primitive cell)  gap (eV)
100/010/001  uddu      -65.372                                4.96
100/010/002  uuduuddd  -54.843                                4.92
100/020/001  ududdudu  -52.730                                4.75
100/010/002  uuudduud  -49.338                                4.30
100/010/002  udududdu  -44.371                                4.33
100/010/001  uudd      -44.361                                4.91
100/020/001  udduduud  -39.050                                4.46
100/010/002  uuuuuddd  -38.503                                4.29
100/020/001  uuuudddd  -31.467                                4.72
100/010/001  udud      -23.400                                4.22

The order that is called the lowest from here on, polymorph S34
uddu in 100/010/001

Heisenberg fit, E = −Σ J s·s′ over pairs of unit spins within 7.0 Å, polymorph S34: 10 orders, rms energy 45.801 meV, rms miss of an order that is left out 1.288 meV
pair   distance (Å)  pairs a cell  J (meV)  error (meV)
Mn–Mn  3.24–3.24     2             -5.714   0.159
Mn–Mn  5.10–5.11     6             -3.659   0.056

Our DFT code, HSE06, polymorph S34, the lowest order, run in supercell 100/010/002
Crystal: 40 atoms, lattice volume = 1140.771 Å³
Magnetization: 0.0000 μB (220.0000 up, 220.0000 down)
Absolute magnetization: 38.8262 μB (∫|ρ↑−ρ↓|, with the PAW one-centre terms)
E sigma→0 (E₀):  -174914.474065 eV

Our DFT code, HSE06, polymorph S34, a rival (uuduuddd in 100/010/002), run in supercell 100/010/002
Crystal: 40 atoms, lattice volume = 1140.771 Å³
Magnetization: 0.0000 μB (220.0000 up, 220.0000 down)
Absolute magnetization: 39.0850 μB (∫|ρ↑−ρ↓|, with the PAW one-centre terms)
E sigma→0 (E₀):  -174914.441552 eV

That rival above the lowest order, polymorph S34. It is the closest among the orders that fit one supercell with the lowest, kept their moments before the hybrid and differ from it in the fitted pairs' alignments. The hybrid's difference is rounded to a hundredth of a meV
functional  meV a primitive cell
r²SCAN+U    10.529
HSE06       16.260

Classical Monte Carlo on the fitted couplings, without anisotropy, polymorph S34. The order parameter m is the root of the spins' share in their strongest wavevector, and the other columns are the largest cell's. χ is from the net moment's mean square with nothing subtracted, so in a cell with a net moment it grows with the cell
T (K)  m, 576 spins  m, 1024 spins  m, 3456 spins  C (k_B a spin)  χ (μB/T a spin)  net moment / saturation  wavevector
12.4   0.890         0.886          0.881          1.08            0.0286           0.004                    0 0 0
16.5   0.848         0.843          0.837          1.06            0.0254           0.005                    0 0 0
20.4   0.806         0.799          0.792          1.23            0.0245           0.005                    0 0 0
27.1   0.722         0.711          0.702          1.16            0.0277           0.006                    0 0 0
35.9   0.550         0.533          0.505          1.61            0.0324           0.008                    0 0 0
47.7   0.209         0.173          0.110          0.85            0.0312           0.009                    0.083 0 0
58.9   0.178         0.141          0.085          0.41            0.0341           0.010                    0 0.083 0
77     0.166         0.130          0.075          0.27            0.0305           0.011                    0.083 0 0.333

Peaks in that Monte Carlo, polymorph S34
spins  peak of m's variance (K)  maximum of smoothed C (K)  its height (k_B a spin)
576    40.63                     38.5                       2.01
1024   40.39                     35.9                       1.90
3456   40.26                     38.5                       1.88
peak of m's variance for 8 sets of couplings drawn from the fit's errors, each cooled through half as many temperatures, 576 spins (K): 40.47, 40.29, 41.06, 40.49, 40.7, 40.77, 40.35, 40.75
their standard deviation (K): 0.26
m at the lowest temperature (1.29 K), from the smallest cell to the largest: 0.989, 0.989, 0.989
the largest cell's strongest wavevector at the 53 temperatures below the peak: 0 0 0 at 53
its highest m there: 0.989

The lowest order after its own relaxation in r²SCAN+U+D4, polymorph S34
state         atoms  volume (Å³ an atom)  space group  E (eV)        gap (eV)  moments (μB)
lowest order  20     28.388               P6_3/mmc     -87554.51949  4.98      Mn +4.52,-4.52,-4.52,+4.52


Our DFT code, the lowest of the runs with spin–orbit coupling, polymorph S34. Fully relativistic potentials give this energy a zero of its own.
Magnetization: |M| = 0.0000 μB,  M = (+0.0000, +0.0000, -0.0000) μB
E sigma→0 (E₀):  -87203.605912 eV
--- Hubbard shell moments (per corrected site; Tr N in electrons; μ in μ_B) ---
  shell 0 (Mn): Tr N=5.2236  μ_S=(+1.5458, +4.4841, -0.0147)  μ_L=(+0.0008, +0.0023, -0.0000)  μ=(+1.5466, +4.4864, -0.0147)
  shell 1 (Mn): Tr N=5.2236  μ_S=(-1.5458, -4.4841, +0.0147)  μ_L=(-0.0008, -0.0023, +0.0000)  μ=(-1.5466, -4.4864, +0.0147)
  shell 2 (Mn): Tr N=5.2236  μ_S=(-1.5458, -4.4841, +0.0147)  μ_L=(-0.0008, -0.0023, +0.0000)  μ=(-1.5466, -4.4864, +0.0147)
  shell 3 (Mn): Tr N=5.2236  μ_S=(+1.5458, +4.4841, -0.0147)  μ_L=(+0.0008, +0.0023, -0.0000)  μ=(+1.5466, +4.4864, -0.0147)



Our DFT code, high-frequency dielectric tensor by linear response in HSE06, polymorph S34, and the hybrid's share of exact exchange
  2.989   -0.000    0.000
 -0.000    2.989    0.000
  0.000    0.000    3.063
3 / trace = 3 / 9.042 = 0.332
Our DFT code warned that the k-mesh looks too coarse for this response.

On the structure relaxed in r2SCAN+EpsX+D4, polymorph S34 (20 atoms, P6_3/mmc, 27.933 Å³ an atom). The gaps are between the points of a coarse k-mesh, and so are upper limits
method and order                E (eV)        gap (eV)  net moment (μB)  moments (μB)
r2SCAN+EpsX+D4, lowest order    -87536.11531  7.483     0.0              Mn +4.55,-4.55,-4.55,+4.55
r2SCAN+EpsX+D4, parallel spins  -87536.03049  6.604     20.0             Mn +4.56,+4.56,+4.56,+4.56
HSE06+D4, lowest order          -87461.94342  5.509     0.0              Mn +4.48,-4.48,-4.48,+4.48

The lowest order's own cell after that relaxation, and its moments over 0.3 μB, polymorph S34
a =  -3.6620  -6.3443   0.0036  (Å; length 7.325)
b =  -3.6632   6.3435   0.0012  (Å; length 7.325)
c =  -0.0078  -0.0023 -12.0218  (Å; length 12.022)
element  fractional position   moment (μB)
Mn       0.8542 0.1878 0.6662  +4.55
Mn       0.8542 0.1878 0.9326  -4.55
Mn       0.1875 0.8545 0.4326  -4.55
Mn       0.1875 0.8545 0.1662  +4.55

Starting structure, polymorph S5, from a relaxation in r²SCAN+rVV10 that didn't meet its tolerances
atoms  volume (Å³ an atom)
20     28.627

Our DFT code, linear response in r²SCAN+U, polymorph S5, in a first state, with U in = Mn 4.0 eV, cell repeated 1×1×1
Crystal: 20 atoms, lattice volume = 572.550 Å³
Mn (atom 12 and its equivalents): n₀ = 5.2187, χ₀ = -0.0499 eV⁻¹, χ = -0.0439 eV⁻¹, U = 2.744 eV
Mn (atom 13 and its equivalents): n₀ = 5.2181, χ₀ = -0.0498 eV⁻¹, χ = -0.0438 eV⁻¹, U = 2.739 eV
Mn (atom 14 and its equivalents): n₀ = 5.2163, χ₀ = -0.0495 eV⁻¹, χ = -0.0437 eV⁻¹, U = 2.720 eV
Mn (atom 15 and its equivalents): n₀ = 5.2203, χ₀ = -0.0501 eV⁻¹, χ = -0.0440 eV⁻¹, U = 2.760 eV

Our DFT code, linear response in r²SCAN+U, polymorph S5, in the lowest state of the search below, with U in = Mn 2.74 eV, cell repeated 1×1×1
Crystal: 20 atoms, lattice volume = 572.550 Å³
Mn (atom 12 and its equivalents): n₀ = 5.2439, χ₀ = -0.0583 eV⁻¹, χ = -0.0499 eV⁻¹, U = 2.892 eV
Mn (atom 13 and its equivalents): n₀ = 5.2433, χ₀ = -0.0582 eV⁻¹, χ = -0.0498 eV⁻¹, U = 2.887 eV
Mn (atom 14 and its equivalents): n₀ = 5.2414, χ₀ = -0.0580 eV⁻¹, χ = -0.0497 eV⁻¹, U = 2.870 eV
Mn (atom 15 and its equivalents): n₀ = 5.2456, χ₀ = -0.0585 eV⁻¹, χ = -0.0500 eV⁻¹, U = 2.907 eV

U by element, polymorph S5. The U used comes from the state before the last search, as the mean over that element's sites, and the last column is how far it moves when recalculated in that search's lowest state
element  U used (eV)  from             change (eV)
Mn       2.74         linear response  0.15

Occupation-matrix control in r²SCAN+U, polymorph S5, Mn with 5 electrons: 5 of 5 starts converged (the shell has 1 high-spin filling), and the lowest 5 are listed
start                        above lowest (eV an ion)  gap (eV)  moments (μB)
↑ z2 xz yz x2-y2 xy, ↓ none  0.0000                    3.95      Mn |m| 4.49 to 4.50
↑ xz yz x2-y2 xy, ↓ xz       2.3729                    1.10      Mn |m| 2.79 to 2.81
↑ xz yz x2-y2 xy, ↓ yz       2.3761                    1.08      Mn |m| 2.80 to 2.81
↑ xz yz xy, ↓ yz xy          3.4874                    2.37      Mn |m| 0.94 to 0.95
↑ xz yz xy, ↓ xz yz          3.4916                    2.37      Mn |m| 0.94 to 0.95

Our DFT code, U-ramping in r²SCAN+U, polymorph S5 (some columns)
ramp step   1: up U = 0.0000 eV  F+E_penalty+E_count = -87554.20913316 eV  (n_scf = 19, accepted)
ramp step   2: up U = 0.2500 eV  F+E_penalty+E_count = -87554.05409578 eV  (n_scf = 11, accepted)
ramp step   3: up U = 0.5000 eV  F+E_penalty+E_count = -87553.90209430 eV  (n_scf = 11, accepted)
ramp step   4: up U = 1.0000 eV  F+E_penalty+E_count = -87553.60697923 eV  (n_scf = 12, accepted)
ramp step   5: up U = 1.5000 eV  F+E_penalty+E_count = -87553.32335528 eV  (n_scf = 12, accepted)
ramp step   6: up U = 2.2500 eV  F+E_penalty+E_count = -87552.91854260 eV  (n_scf = 12, accepted)
ramp step   7: up U = 2.7400 eV  F+E_penalty+E_count = -87552.66684986 eV  (n_scf = 11, accepted)

The routes to the ground state at that U, polymorph S5. Each is named for its start, which the run is free to leave. The fillings tried have the nominal charge's count of electrons, or one within an electron of it. Where none of them beat the state that the search began with, an element's lowest filling is that state's
route                          E (eV)        gap (eV)  moments (μB)
lowest of all                  -87552.76748  4.977     Mn -4.48,-4.49,+4.49,+4.48
each element's lowest filling  -87552.66685  3.949     Mn +4.49,+4.49,+4.50,+4.49
Our code's search              -87552.76748  4.977     Mn -4.48,-4.49,+4.49,+4.48
U-ramping                      -87552.66685  3.95      Mn +4.49,+4.49,+4.50,+4.49

The state that goes on, after relaxation of the cell and atoms in r²SCAN+U+D4, polymorph S5
state      atoms  volume (Å³ an atom)  space group  E (eV)        gap (eV)  moments (μB)
filling 1  20     29.603               P6_3/mmc     -87554.47443  4.104     Mn +4.52,+4.52,+4.52,+4.52

The primitive cell to which the supercells and wavevectors below refer, and its spins, polymorph S5
a =  -7.3803  -0.0142  -0.0066  (Å; length 7.380)
b =   3.6927   0.1967  -8.9527  (Å; length 9.686)
c =  -3.6729  -8.9636  -0.0341  (Å; length 9.687)
element  fractional position   moment (μB)
Mn       0.2824 0.4317 0.8654  +4.52
Mn       0.2831 0.9321 0.3652  +4.52
Mn       0.2834 0.1820 0.6151  +4.52
Mn       0.2825 0.6817 0.1156  +4.52

Collinear spin orders in r²SCAN+U, polymorph S5: the lowest 10 of 10, each against parallel spins in its own supercell (rows of the matrix on the primitive cell)
supercell    spins         above parallel (meV a primitive cell)  gap (eV)
100/011/002  udduduud      -82.606                                4.96
100/011/003  uuddduududdu  -82.539                                4.96
100/010/001  uudd          -82.398                                4.98
100/010/001  udud          -42.905                                4.70
100/011/003  uuudududddud  -42.612                                4.68
100/011/002  uuudddud      -42.463                                4.68
100/011/002  udududdu      -42.404                                4.49
100/011/003  uuuuududdddd  -42.399                                4.67
100/011/002  uuuudddd      -42.142                                4.65
100/011/002  ududdudu      -1.285                                 4.17

The order that is called the lowest from here on, polymorph S5
udduduud in 100/011/002

Heisenberg fit, E = −Σ J s·s′ over pairs of unit spins within 8.0 Å, polymorph S5: 10 orders, rms energy 55.910 meV, rms miss of an order that is left out 0.355 meV
pair   distance (Å)  pairs a cell  J (meV)  error (meV)
Mn–Mn  3.14–3.14     4             -10.254  0.019
Mn–Mn  6.28–6.28     4             -0.132   0.015
Mn–Mn  7.37–7.39     12            -0.054   0.009

Our DFT code, HSE06, polymorph S5, the lowest order, run in supercell 100/011/002
Crystal: 40 atoms, lattice volume = 1184.101 Å³
Magnetization: 0.0000 μB (220.0000 up, 220.0000 down)
Absolute magnetization: 38.8891 μB (∫|ρ↑−ρ↓|, with the PAW one-centre terms)
E sigma→0 (E₀):  -174914.967155 eV

Our DFT code, HSE06, polymorph S5, a rival (uudd in 100/010/001), run in supercell 100/011/002
Crystal: 40 atoms, lattice volume = 1184.101 Å³
Magnetization: 0.0000 μB (220.0000 up, 220.0000 down)
Absolute magnetization: 38.8965 μB (∫|ρ↑−ρ↓|, with the PAW one-centre terms)
E sigma→0 (E₀):  -174914.966661 eV

That rival above the lowest order, polymorph S5. It is the closest among the orders that fit one supercell with the lowest, kept their moments before the hybrid and differ from it in the fitted pairs' alignments. The hybrid's difference is rounded to a hundredth of a meV
functional  meV a primitive cell
r²SCAN+U    0.208
HSE06       0.250
other orders that lie below that rival in r²SCAN+U and weren't run in HSE06: 1, the nearest within 0.067 meV of the lowest

The lowest order after its own relaxation in r²SCAN+U+D4, polymorph S5. A supercell has its own k-mesh, so this energy doesn't compare with the primitive cell's
state         atoms  volume (Å³ an atom)  space group  E (eV)         gap (eV)  moments (μB)
lowest order  40     29.519               P6_3/mmc     -175109.09054  4.953     Mn +4.51,-4.51,-4.51,+4.51,-4.51,+4.51,+4.51,-4.51

